# Inelastic neutron scattering: Sr3V5F26, polymorph S8

The nominal charges in Sr3V5F26 are Sr +2, V +4 and F -1.

Inelastic neutron scattering of polymorph S8: peaks of a powder's coherent one-phonon spectrum at 20 K, from the learned potential's phonons, averaged over Q from 2 to 10 1/Å
A peak is a bin, 1.30 meV wide, that stands over three combined standard errors above the dip between it and any higher one. The search starts after the first bin that lies wholly above 0.1 THz, and at most the ten highest are listed.
| Energy (meV) | THz | S (fm² per meV and atom) | Standard error of S over ten batches of directions |
| --- | --- | --- | --- |
| 4.5 | 1.10 | 0.2060 | ±0.0045 |
| 20.1 | 4.86 | 0.0933 | ±0.0007 |
| 25.3 | 6.11 | 0.0785 | ±0.0013 |
| 27.9 | 6.74 | 0.0552 | ±0.0008 |
| 33.0 | 7.99 | 0.0580 | ±0.0005 |
| 38.2 | 9.24 | 0.0624 | ±0.0009 |
| 43.4 | 10.50 | 0.0468 | ±0.0008 |
| 60.2 | 14.57 | 0.0219 | ±0.0004 |
| 64.1 | 15.51 | 0.0192 | ±0.0002 |
| 84.9 | 20.52 | 0.0145 | ±0.0002 |

Limits and warnings
The bars cover the sampling alone. Incoherent scattering, absorption, scattering by several phonons and the modes' widths are left out, as is which Q and E an instrument can reach.
In S8 43% of the rms force at 300 K isn't harmonic, so its values at that temperature and above are rough.
No separate long-range electric term is added to the phonons, so the splitting of longitudinal from transverse optical modes is missing at Γ and rough near it.
The potential has no spins, and magnetic scattering is left out.

Wall time and hardware
The phonons, the pair distributions and the neutron spectra together, in the learned potential, for S8 (34 atoms in the cell): 62 s on one H100 and 20 CPU cores, both shared with up to five other calculations.
